# A search for hops corrected by DFT for S26: Li5H2NO2

Its self-consistent runs
| Program | Functional | Cutoff (eV) | Cell | Å³/atom | k-points | Energy (eV) | Pressure (GPa) | Largest force (eV/Å) |
| --- | --- | --- | --- | --- | --- | --- | --- | --- |
| VASP | r2scan+rvv10 (charge -1) | 600 | Li59O24N12H24 | 7.825 | 1 | −733.84979 | 0.726 | 0.4615 |
| VASP | r2scan+rvv10 (charge -1) | 600 | Li59O24N12H24 | 7.825 | 1 | −733.87777 | 0.733 | 0.2874 |
| VASP | r2scan+rvv10 (charge -1) | 600 | Li59O24N12H24 | 7.825 | 1 | −733.33806 | 0.785 | 1.0177 |
| VASP | r2scan+rvv10 (charge -1) | 600 | Li59O24N12H24 | 7.825 | 1 | −733.37953 | 0.907 | 0.5469 |
| VASP | r2scan+rvv10 (charge -1) | 600 | Li59O24N12H24 | 7.825 | 1 | −733.39658 | 0.898 | 0.5154 |
| VASP | r2scan+rvv10 (charge -1) | 600 | Li59O24N12H24 | 7.825 | 1 | −733.30416 | 0.838 | 2.1199 |
| VASP | r2scan+rvv10 (charge -1) | 600 | Li59O24N12H24 | 7.825 | 1 | −733.43473 | 0.690 | 0.7574 |
| VASP | r2scan+rvv10 (charge -1) | 600 | Li59O24N12H24 | 7.825 | 1 | −733.44453 | 0.833 | 1.6103 |
| VASP | r2scan+rvv10 (charge -1) | 600 | Li59O24N12H24 | 7.825 | 1 | −733.47692 | 0.832 | 0.5811 |
| VASP | r2scan+rvv10 (charge -1) | 600 | Li59O24N12H24 | 7.825 | 1 | −733.48779 | 0.804 | 0.3057 |
| VASP | r2scan+rvv10 (charge -1) | 600 | Li59O24N12H24 | 7.825 | 1 | −733.35355 | 0.661 | 1.9948 |
| VASP | r2scan+rvv10 (charge -1) | 600 | Li59O24N12H24 | 7.825 | 1 | −733.45249 | 0.810 | 1.1380 |
| VASP | r2scan+rvv10 (charge -1) | 600 | Li59O24N12H24 | 7.825 | 1 | −733.49317 | 0.859 | 0.3037 |
| VASP | r2scan+rvv10 (charge -1) | 600 | Li59O24N12H24 | 7.825 | 1 | −733.50356 | 0.855 | 0.3715 |
| VASP | r2scan+rvv10 (charge -1) | 600 | Li59O24N12H24 | 7.825 | 1 | −733.33142 | 0.835 | 2.0141 |
| VASP | r2scan+rvv10 (charge -1) | 600 | Li59O24N12H24 | 7.825 | 1 | −733.45166 | 0.651 | 0.7877 |
| VASP | r2scan+rvv10 (charge -1) | 600 | Li59O24N12H24 | 7.825 | 1 | −733.46961 | 0.860 | 1.1763 |
| VASP | r2scan+rvv10 (charge -1) | 600 | Li59O24N12H24 | 7.825 | 1 | −733.50631 | 0.822 | 0.4416 |
| VASP | r2scan+rvv10 (charge -1) | 600 | Li59O24N12H24 | 7.825 | 1 | −733.51248 | 0.832 | 0.6024 |
| VASP | r2scan+rvv10 (charge -1) | 600 | Li59O24N12H24 | 7.825 | 1 | −733.12379 | 0.508 | 2.9560 |
| VASP | r2scan+rvv10 (charge -1) | 600 | Li59O24N12H24 | 7.825 | 1 | −733.30099 | 0.663 | 2.0462 |
| VASP | r2scan+rvv10 (charge -1) | 600 | Li59O24N12H24 | 7.825 | 1 | −733.38343 | 0.683 | 0.9587 |
| VASP | r2scan+rvv10 (charge -1) | 600 | Li59O24N12H24 | 7.825 | 1 | −733.37676 | 0.929 | 0.9729 |
| VASP | r2scan+rvv10 (charge -1) | 600 | Li59O24N12H24 | 7.825 | 1 | −733.40434 | 0.841 | 0.5154 |
| VASP | r2scan+rvv10 (charge -1) | 600 | Li59O24N12H24 | 7.825 | 1 | −733.40951 | 0.860 | 0.5307 |
| VASP | r2scan+rvv10 (charge -1) | 600 | Li59O24N12H24 | 7.825 | 1 | −733.56690 | 0.650 | 0.4259 |
| VASP | r2scan+rvv10 (charge -1) | 600 | Li59O24N12H24 | 7.825 | 1 | −733.58156 | 0.769 | 0.6691 |
